# A shear to the peak of the stress for S1: Ba4SnW3O14

Its self-consistent runs, the preliminary ones and those for corrections included. Energies and band edges depend on the cutoff and k-points, and different programs and functionals share no zero. A gap that is reported also takes in k-points off these meshes
| Program | Functional | Cutoff (eV) | Cell | Å³/atom | k-points | Energy (eV) | Band edges on its mesh (eV) | Pressure (GPa) | Largest force (eV/Å) |
| --- | --- | --- | --- | --- | --- | --- | --- | --- | --- |
| Our DFT code | r2scan+rvv10 | 500 | Ba4Sn1W3O14 | 15.211 | 12 | −69049.03926 | 8.7697 11.7649 | −0.004 | 0.0035 |
| Our DFT code | r2scan+rvv10 | 500 | Ba4Sn1W3O14 | 15.211 | 44 | −69049.03928 | 8.7681 11.7649 | −0.004 | 0.0034 |
| Our DFT code | r2scan+rvv10 | 500 | Ba4Sn1W3O14 | 15.211 | 17 | −69049.03398 | 8.7520 11.7623 | −0.005 | 0.0006 |
| Our DFT code | r2scan+rvv10 | 500 | Ba4Sn1W3O14 | 15.363 | 17 | −69049.02564 | 8.5816 11.6395 | −0.530 | 0.0009 |
| Our DFT code | r2scan+rvv10 | 500 | Ba4Sn1W3O14 | 15.363 | 17 | −69049.01638 | 8.6222 11.6060 | −0.836 | 0.0016 |
| Our DFT code | r2scan+rvv10 | 500 | Ba4Sn1W3O14 | 15.363 | 17 | −69049.02379 | 8.6139 11.6238 | −0.629 | 0.0014 |
| Our DFT code | r2scan+rvv10 | 500 | Ba4Sn1W3O14 | 15.203 | 17 | −69049.03435 | 8.7678 11.7658 | 0.002 | 0.0009 |
| Our DFT code | r2scan+rvv10 | 500 | Ba4Sn1W3O14 | 15.204 | 17 | −69049.03436 | 8.7664 11.7653 | −0.001 | 0.0007 |
| Our DFT code | r2scan+rvv10 | 500 | Ba4Sn1W3O14 | 15.182 | 17 | −69048.96245 | 8.8050 11.7686 | 0.068 | 0.0008 |
| Our DFT code | r2scan+rvv10 | 500 | Ba4Sn1W3O14 | 15.185 | 17 | −69048.96248 | 8.8145 11.7594 | −0.007 | 0.0007 |
| Our DFT code | r2scan+rvv10 | 500 | Ba4Sn1W3O14 | 15.180 | 17 | −69048.96239 | 8.8230 11.7620 | −0.002 | 0.0005 |
| Our DFT code | r2scan+rvv10 | 500 | Ba4Sn1W3O14 | 15.146 | 17 | −69048.77803 | 8.9240 11.7757 | 0.727 | 0.0006 |
| Our DFT code | r2scan+rvv10 | 500 | Ba4Sn1W3O14 | 15.414 | 17 | −69048.80095 | 8.5886 11.5874 | −0.158 | 0.0015 |
| Our DFT code | r2scan+rvv10 | 500 | Ba4Sn1W3O14 | 15.346 | 17 | −69048.80071 | 8.6730 11.6251 | −0.004 | 0.0020 |
| Our DFT code | r2scan+rvv10 | 500 | Ba4Sn1W3O14 | 15.343 | 17 | −69048.80038 | 8.6774 11.6262 | 0.007 | 0.0012 |
| Our DFT code | r2scan+rvv10 | 500 | Ba4Sn1W3O14 | 15.506 | 17 | −69048.52547 | 8.5280 11.4871 | 0.035 | 0.0008 |
| Our DFT code | r2scan+rvv10 | 500 | Ba4Sn1W3O14 | 15.480 | 17 | −69048.52269 | 8.5698 11.4670 | 0.035 | 0.0019 |
| Our DFT code | r2scan+rvv10 | 500 | Ba4Sn1W3O14 | 15.489 | 17 | −69048.52326 | 8.5587 11.4603 | 0.005 | 0.0010 |
| Our DFT code | r2scan+rvv10 | 500 | Ba4Sn1W3O14 | 15.631 | 17 | −69048.23007 | 8.4132 11.2998 | −0.156 | 0.0017 |
| Our DFT code | r2scan+rvv10 | 500 | Ba4Sn1W3O14 | 15.585 | 17 | −69048.22725 | 8.4573 11.3330 | −0.005 | 0.0024 |
| Our DFT code | r2scan+rvv10 | 500 | Ba4Sn1W3O14 | 15.416 | 17 | −69048.66879 | 8.6250 11.5434 | −0.015 | 0.0008 |
| Our DFT code | r2scan+rvv10 | 500 | Ba4Sn1W3O14 | 15.416 | 17 | −69048.66961 | 8.6223 11.5473 | −0.005 | 0.0014 |
| Our DFT code | r2scan+rvv10 | 500 | Ba4Sn1W3O14 | 15.538 | 17 | −69048.37349 | 8.5106 11.3946 | 0.061 | 0.0009 |
| Our DFT code | r2scan+rvv10 | 500 | Ba4Sn1W3O14 | 15.553 | 17 | −69048.37331 | 8.4967 11.3804 | −0.002 | 0.0025 |
| Our DFT code | r2scan+rvv10 | 500 | Ba4Sn1W3O14 | 15.452 | 17 | −69048.59747 | 8.5934 11.5038 | 0.000 | 0.0009 |
